# Inelastic neutron scattering: ZnFeNiI6, polymorph S194

The nominal charges in ZnFeNiI6 are Zn +2, Fe +2, Ni +2 and I -1.

Inelastic neutron scattering of polymorph S194: peaks of a powder's coherent one-phonon spectrum at 20 K, from the learned potential's phonons, averaged over Q from 2 to 10 1/Å
A peak is a bin, 0.37 meV wide, that stands over three combined standard errors above the dip between it and any higher one. The search starts after the first bin that lies wholly above 0.1 THz, and at most the ten highest are listed.
| Energy (meV) | THz | S (fm² per meV and atom) | Standard error of S over ten batches of directions |
| --- | --- | --- | --- |
| 3.9 | 0.94 | 0.3014 | ±0.0168 |
| 9.4 | 2.28 | 0.2548 | ±0.0066 |
| 11.3 | 2.73 | 0.1239 | ±0.0052 |
| 13.9 | 3.35 | 0.1036 | ±0.0029 |
| 14.6 | 3.53 | 0.0822 | ±0.0026 |
| 16.8 | 4.07 | 0.5596 | ±0.0074 |
| 19.4 | 4.69 | 0.1581 | ±0.0073 |
| 20.9 | 5.05 | 0.1987 | ±0.0101 |
| 24.6 | 5.94 | 0.0376 | ±0.0012 |
| 26.8 | 6.48 | 0.0276 | ±0.0011 |

Limits and warnings
The bars cover the sampling alone. Incoherent scattering, absorption, scattering by several phonons and the modes' widths are left out, as is which Q and E an instrument can reach.
In S194 46% of the rms force at 600 K isn't harmonic, so its values at that temperature and above are rough.
For Fe in S194 41% of the rms force isn't harmonic at 300 K, so that element's motion is rough from there.
No separate long-range electric term is added to the phonons, so the splitting of longitudinal from transverse optical modes is missing at Γ and rough near it.
The potential has no spins, and magnetic scattering is left out.

Wall time and hardware
The phonons, the pair distributions and the neutron spectra together, in the learned potential, for S194 (18 atoms in the cell): 6 s on one H100 and 20 CPU cores, both shared with up to five other calculations.
